# Phonons of K2CuCl3 in DFT: K2Na5Li19Cu4Ag2Cl32

Calculated with VASP (r²SCAN+rVV10) and phonopy.

## The displacements

| Run | Atom | Displacement (Å) | Energy above the undisplaced cell (meV) | Restoring force over displacement (eV/Å²) | Electronic steps |
| --- | --- | --- | --- | --- | --- |
| 1 | Cl 1 | 0.0139 0.0143 0.0000 | 0.77 | 3.778 | 11 |
| 2 | Cl 1 | 0.0000 0.0000 0.0200 | 0.78 | 3.463 | 14 |
| 3 | Cl 13 | 0.0139 0.0143 0.0000 | 0.86 | 3.723 | 11 |
| 4 | Cl 13 | 0.0000 0.0000 0.0200 | 0.60 | 2.480 | 12 |
| 5 | Cl 19 | 0.0139 0.0143 0.0000 | 0.56 | 2.962 | 11 |
| 6 | Cl 19 | 0.0000 0.0000 0.0200 | 0.98 | 4.529 | 13 |
| 7 | K 37 | 0.0139 0.0143 0.0000 | 0.49 | 2.117 | 11 |
| 8 | K 37 | 0.0000 0.0000 0.0200 | 0.41 | 2.083 | 11 |
| 9 | K 40 | 0.0139 0.0143 0.0000 | 0.48 | 2.390 | 11 |
| 10 | K 40 | 0.0000 0.0000 0.0200 | 0.48 | 2.298 | 11 |
| 11 | Cu 61 | 0.0139 0.0143 0.0000 | 0.71 | 3.121 | 11 |
| 12 | Cu 61 | 0.0000 0.0000 0.0200 | 0.44 | 2.499 | 11 |
| 13 | Cl 1 | −0.0139 −0.0143 0.0000 | 0.76 | 3.720 | 11 |
| 14 | Cl 1 | 0.0000 0.0000 −0.0200 | 0.65 | 3.537 | 13 |
| 15 | Cl 13 | −0.0139 −0.0143 0.0000 | 0.63 | 3.595 | 11 |
| 16 | Cl 13 | 0.0000 0.0000 −0.0200 | 0.42 | 2.442 | 13 |
| 17 | Cl 19 | −0.0139 −0.0143 0.0000 | 0.65 | 2.936 | 11 |
| 18 | Cl 19 | 0.0000 0.0000 −0.0200 | 0.83 | 4.337 | 13 |
| 19 | K 37 | −0.0139 −0.0143 0.0000 | 0.38 | 2.148 | 11 |
| 20 | K 37 | 0.0000 0.0000 −0.0200 | 0.49 | 2.222 | 13 |
| 21 | K 40 | −0.0139 −0.0143 0.0000 | 0.48 | 2.372 | 11 |
| 22 | K 40 | 0.0000 0.0000 −0.0200 | 0.48 | 2.360 | 11 |
| 23 | Cu 61 | −0.0139 −0.0143 0.0000 | 0.57 | 3.066 | 11 |
| 24 | Cu 61 | 0.0000 0.0000 −0.0200 | 0.62 | 2.601 | 13 |

## The run that the report quotes

```
DAV:   7    -0.653336249978E+03   -0.60201E-03   -0.76560E-03  1208   0.269E-01    0.316E-01
DAV:   8    -0.653336332915E+03   -0.82937E-04   -0.14825E-03  1048   0.193E-01    0.141E-01
DAV:   9    -0.653336295530E+03    0.37385E-04   -0.73241E-04   856   0.152E-01    0.745E-02
DAV:  10    -0.653336310325E+03   -0.14795E-04   -0.21200E-04  1008   0.450E-02    0.532E-02
DAV:  11    -0.653336307705E+03    0.26196E-05   -0.44162E-05   792   0.248E-02    0.283E-02
DAV:  12    -0.653336305162E+03    0.25436E-05   -0.15125E-05   688   0.195E-02    0.685E-03
DAV:  13    -0.653336305335E+03   -0.17353E-06   -0.50573E-06   584   0.980E-03
   1 F= -.65333631E+03 E0= -.65333631E+03  d E =-.117695E-11
```

```
  FREE ENERGIE OF THE ION-ELECTRON SYSTEM (eV)
  ---------------------------------------------------
  free  energy   TOTEN  =      -653.33630534 eV

  energy  without entropy=     -653.33630534  energy(sigma->0) =     -653.33630534
 POSITION                                       TOTAL-FORCE (eV/Angst)
 -----------------------------------------------------------------------------------
      2.64587     11.17708      2.61392        -0.000909     -0.000000     -0.003439
      2.64587      7.11268      2.61392        -0.000234      0.000361     -0.003627
      2.64587      3.04829      2.61392        -0.000234     -0.000361     -0.003627
      8.57470     11.17708      3.58997         0.004191      0.000000      0.012309
      8.57470      7.11268      3.58997        -0.000158      0.000427      0.004078
      8.57470      3.04829      3.58997        -0.000158     -0.000427      0.004078
      3.28296      9.14488      8.81781         0.000374      0.000080     -0.004182
      3.28296      5.08049      8.81781         0.000199     -0.000000     -0.004273
      3.28296      1.01610      8.81781         0.000374     -0.000080     -0.004182
      9.21178      9.14488      9.79386        -0.003287     -0.011919      0.015413
      9.21178      5.08049      9.79386         0.000225      0.000000      0.003703
      9.21178      1.01610      9.79386        -0.003287      0.011919      0.015413
      6.63295     11.17708      7.93355        -0.015043     -0.000000     -0.003525
      6.63295      7.11268      7.93355        -0.008604     -0.000042     -0.005526
      6.63295      3.04829      7.93355        -0.008604      0.000042     -0.005526
      5.22471      9.14488      4.47423         0.008392      0.000195      0.004444
      5.22471      5.08049      4.47423         0.008322     -0.000000      0.004300
      5.22471      1.01610      4.47423         0.008392     -0.000195      0.004444
     10.26957     11.17708      6.86521         0.034782     -0.000000     -0.093794
     10.26957      7.11268      6.84521         0.003514      0.000503     -0.004541
     10.26957      3.04829      6.84521         0.003514     -0.000503     -0.004541
      7.51691      9.14488      0.64132        -0.003312      0.000379     -0.001188
      7.51691      5.08049      0.64132        -0.003108     -0.000000     -0.001747
      7.51691      1.01610      0.64132        -0.003312     -0.000379     -0.001188
      1.58808      9.14488      5.56257        -0.005343      0.001248      0.002650
      1.58808      5.08049      5.56257        -0.003480     -0.000000      0.002705
      1.58808      1.01610      5.56257        -0.005343     -0.001248      0.002650
      0.70412     11.17708     10.67812        -0.006557     -0.000000      0.005706
      0.70412      7.11268     10.67812        -0.007956     -0.000271      0.005046
      0.70412      3.04829     10.67812        -0.007956      0.000271      0.005046
      4.34074     11.17708     11.76646         0.003180     -0.000000      0.003197
      4.34074      7.11268     11.76646         0.003453      0.000045      0.003407
      4.34074      3.04829     11.76646         0.003453     -0.000045      0.003407
     11.15353      9.14488      1.72966         0.008259      0.000623     -0.003023
     11.15353      5.08049      1.72966         0.007721     -0.000000     -0.003723
     11.15353      1.01610      1.72966         0.008259     -0.000623     -0.003023
      7.99963      9.14488      5.96574        -0.002854      0.001488      0.004819
      7.99963      5.08049      5.96574        -0.003741     -0.000000      0.001749
      7.99963      1.01610      5.96574        -0.002854     -0.001488      0.004819
      5.77219     11.17708      2.17064        -0.001221     -0.000000      0.000018
      5.77219      7.11268      2.17064        -0.000734      0.000013      0.000136
      5.77219      3.04829      2.17064        -0.000734     -0.000013      0.000136
      2.07081      9.14488      0.23815        -0.003861      0.000169     -0.002069
      2.07081      5.08049      0.23815        -0.003451     -0.000000     -0.002021
      2.07081      1.01610      0.23815        -0.003861     -0.000169     -0.002069
      6.08547      9.14488     10.23714         0.001416      0.000375     -0.001023
      6.08547      5.08049     10.23714         0.000876     -0.000000     -0.000282
      6.08547      1.01610     10.23714         0.001416     -0.000375     -0.001023
      9.78684     11.17708     12.16963         0.003832     -0.000000     -0.000405
      9.78684      7.11268     12.16963         0.003720      0.000433      0.000325
      9.78684      3.04829     12.16963         0.003720     -0.000433      0.000325
     11.70101     11.17708      4.03325        -0.003778     -0.000000      0.008091
     11.70101      7.11268      4.03325        -0.000189     -0.000879     -0.000106
     11.70101      3.04829      4.03325        -0.000189      0.000879     -0.000106
      3.85802     11.17708      6.44205         0.004409      0.000000     -0.000335
      3.85802      7.11268      6.44205         0.003733     -0.000177     -0.001105
      3.85802      3.04829      6.44205         0.003733      0.000177     -0.001105
      0.15664      9.14488      8.37453         0.005284     -0.006103      0.006280
      0.15664      5.08049      8.37453         0.000727      0.000000      0.000459
      0.15664      1.01610      8.37453         0.005284      0.006103      0.006280
      8.95495      9.14488      2.45076        -0.005372     -0.001515      0.003263
      8.95495      5.08049      2.45076        -0.005345      0.000000      0.003986
      8.95495      1.01610      2.45076        -0.005372      0.001515      0.003263
      8.83153     11.17708      8.65465        -0.024550     -0.000000      0.036084
      8.83153      7.11268      8.65465         0.005510      0.001491      0.005899
      8.83153      3.04829      8.65465         0.005510     -0.001491      0.005899
      2.90271     11.17708      9.95702         0.004742      0.000000     -0.004499
      2.90271      7.11268      9.95702         0.005099      0.000235     -0.004472
      2.90271      3.04829      9.95702         0.005099     -0.000235     -0.004472
      3.02612      9.14488      3.75313        -0.005186     -0.000276     -0.004813
      3.02612      5.08049      3.75313        -0.005351      0.000000     -0.004434
      3.02612      1.01610      3.75313        -0.005186      0.000276     -0.004813
 -----------------------------------------------------------------------------------
    total drift:                                0.000175      0.000000      0.000084
```

## Frequencies at the wave vectors that the supercell holds, in THz

(0.333, 0.000, 0.000): 1.43 1.49 1.55 1.64 1.74 1.83 1.93 1.93 1.95 2.00 2.04 2.10 2.23 2.41 2.50 2.54 2.59 2.65 2.68 2.68 2.79 2.88 2.94 3.02 3.17 3.19 3.24 3.28 3.42 3.53 3.53 3.63 3.67 3.76 3.83 3.90 4.03 4.10 4.15 4.21 4.24 4.24 4.27 4.41 4.44 4.48 4.50 4.51 4.68 4.68 4.78 4.87 4.98 4.99 5.01 5.23 5.32 5.40 5.57 5.66 6.04 6.05 6.15 6.40 6.51 6.53 6.59 6.60 7.18 7.22 7.26 7.28

Further known sources of error: the electrons' incomplete convergence.
